# Thermal expansion and heat capacity: CsPoF3, polymorph S7

The nominal charges in CsPoF3 are Cs +1, Po +2 and F -1.

The potential here is PET-MAD (pet-mad-s v1.6.0), an open one that learned r²SCAN and covers these elements. It has no spin–orbit coupling, and no bar covers that. Po is given a mass of 208.98, and the heat and damage of radioactive decay are left out.

## Polymorph S7

The structure (P1, 20 atoms) was taken from DFT and relaxed again in PET-MAD, since phonons need a structure at rest in the forces that are used. Its volume went from 24.201 to 25.473 Å³ per atom, a change of 5.3%, and the furthest that an atom moved within the cell was 1.050 Å. The conventional cell is then a = 6.474, b = 6.850 and c = 11.876 Å, with α = 75.4°, β = 90.8° and γ = 88.5°.

The force constants come from moving each of the 20 atoms of the primitive cell by ±0.02 Å along three axes, in a supercell of 240 atoms whose shortest repeat is 19.9 Å. On a mesh of 12×12×6 wave vectors, which avoids Γ, the frequencies reach 14.89 THz and average 4.94 THz. As interpolated, the lowest is imaginary, at 0.09i THz, and the 0.03% of the modes that are imaginary or under 0.1 THz are left out of every sum.

The softest interpolated modes were calculated again in supercells that hold their wave vectors, which are given in the conventional cell's reciprocal axes.

| q | Atoms in the supercell | Lowest mode as interpolated (THz) | Calculated directly (THz) |
| --- | --- | --- | --- |
| (1/17, −2/17, 1/17) | 340 | 0.11i | 0.24 |
| (0, 1/8, 0) | 160 | 0.09i | 0.21 |

The harmonic modes give the following.

| T (K) | Heat capacity at a fixed cell (J/(K mol of atoms)) | Vibrational entropy (J/(K mol of atoms)) |
| --- | --- | --- |
| 50 | 11.01 | 8.58 |
| 100 | 16.71 | 18.23 |
| 150 | 19.61 | 25.61 |
| 200 | 21.33 | 31.51 |
| 250 | 22.38 | 36.39 |
| 300 | 23.05 | 40.53 |
| 350 | 23.50 | 44.12 |
| 400 | 23.81 | 47.28 |
| 450 | 24.03 | 50.10 |
| 500 | 24.19 | 52.64 |
| 600 | 24.41 | 57.07 |
| 700 | 24.55 | 60.85 |
| 800 | 24.64 | 64.13 |
| 900 | 24.70 | 67.04 |
| 1000 | 24.74 | 69.64 |

As a test, six supercells were drawn from the harmonic phonons' own distribution of displacements, with zero-point motion. This is the rms force that the harmonic constants miss in them, as a share of the whole, at the first of 100, 300 and 600 K where it passes 40%. A large share need not shift an element's mean frequency much.

| T (K) | All atoms of S7 | F | Cs | Po |
| --- | --- | --- | --- | --- |
| 300 | 38% | 41% | 48% | 31% |
| 600 | 54% | 57% | 66% | 44% |

Polymorph S7's thermal expansion couldn't be calculated. To first order, warming to 300 K would strain it by 0.7% in the mean and 3.7% along one direction, and that theory is used only up to 1.7% and 3%. On the 12×12×6 mesh that gives the expansion, which can miss softer modes between its points, its lowest interpolated branch reaches 0.09i THz, and so soft a branch can make the strains from warming far too large. For these phonons DFT's structure of S7 was relaxed afresh in PET-MAD, which changed it by 5.3% in volume and up to 1.05 Å in an atom's place. The phonons are those of the result, which can differ from the search's structure too. With the force constants interpolated between the supercell's own wave vectors, S7 has imaginary modes down to 0.11i THz, which are left out of any sum that meets them. At q = (1/17, −2/17, 1/17) in the conventional cell's reciprocal axes, interpolation gives 0.11i THz, and a supercell that holds that wave vector gives 0.24 THz. So that mode is an artefact of the interpolation. In S7 54% of the rms force at 600 K isn't harmonic, so its values at that temperature and above are rough. For Cs in S7 48% of the rms force isn't harmonic at 300 K, so that element's motion is rough from there. No separate long-range electric term is added to the phonons, so the splitting of longitudinal from transverse optical modes is missing at Γ and rough near it. Values above room temperature assume that the phase survives.
